# Local structure and the atoms' vibrations: KLuBr4, polymorph S4

The nominal charges in KLuBr4 are K +1, Lu +3 and Br -1.

Local structure and the atoms' vibrations of polymorph S4: near contacts, from the learned potential's harmonic phonons
| Pair | Contacts in the primitive cell | Mean length (Å) | Static variance (Å²) | Thermal σ² at 20 K (Å²) | At 300 K | Range of lengths (Å) | Range of σ² at 300 K |
| --- | --- | --- | --- | --- | --- | --- | --- |
| K–Br | 56 | 3.383 | 0.0175 | 0.0076 | 0.0437 | 3.222 to 3.698 | 0.0207 to 0.1021 |
| Lu–Br | 48 | 2.736 | 0.0042 | 0.0019 | 0.0058 | 2.642 to 2.833 | 0.0040 to 0.0080 |

The atoms' vibrations in S4, where β is the reduced partition function ratio for a nominal isotope one unit heavier than the element's mean mass
| Element | Kinetic energy at 300 K (meV) | Mean force constant (N/m) | 1000 ln β per mass unit at 300 K | At 600 K |
| --- | --- | --- | --- | --- |
| K | 39.51 | 23 | 0.71 | 0.18 |
| Br | 39.74 | 61 | 0.46 | 0.12 |
| Lu | 39.91 | 159 | 0.25 | 0.06 |

Limits and warnings
The motion is harmonic, so the peaks are symmetric. These values have no error bar of their own. In a shaken cell the potential's harmonic forces are 1.00 times r²SCAN+rVV10's, and σ² goes as the inverse square root of that ratio when cold and as its inverse when hot.
With the force constants interpolated between the supercell's own wave vectors, S4 has imaginary modes down to 0.19i THz, which are left out of any sum that meets them. At q = (0, −2/7, 1/7) in the conventional cell's reciprocal axes, interpolation gives 0.19i THz, and a supercell that holds that wave vector gives 0.19 THz. So that mode is an artefact of the interpolation.
In S4 52% of the rms force at 600 K isn't harmonic, so its values at that temperature and above are rough.
For K in S4 55% of the rms force isn't harmonic at 300 K, so that element's motion is rough from there.
No separate long-range electric term is added to the phonons, so the splitting of longitudinal from transverse optical modes is missing at Γ and rough near it.
The K–Br shell has no clear end, as the next distance after 3.698 Å is 3.911 Å.

Wall time and hardware
The phonons, the pair distributions and the neutron spectra together, in the learned potential, for S4 (48 atoms in the cell): 22 s on one H100 and 20 CPU cores, both shared with up to five other calculations.
